# A search for the first reaction for F1-1: Al5Bi2Cl21

Its self-consistent runs, the preliminary ones and those for corrections included. Energies and band edges depend on the cutoff and k-points, and different programs and functionals share no zero
| Program | Functional | Cutoff (eV) | Cell | Å³/atom | k-points | Energy (eV) | Pressure (GPa) | Largest force (eV/Å) |
| --- | --- | --- | --- | --- | --- | --- | --- | --- |
| VASP | r2scan+rvv10 (spin) | 500 | Al2Cl6 | 23.425 | 10 | −62.46462 |  | 0.0332 |
| VASP | r2scan+rvv10 | 600 | Al2Cl6 | 21.958 | 10 | −62.51105 | 0.024 | 0.0033 |
| VASP | r2scan+rvv10 | 600 | Al2Cl6 | 21.958 | 39 | −62.51158 | 0.114 | 0.0037 |
| VASP | r2scan+rvv10 (spin) | 500 | Bi2Cl6 | 27.472 | 11 | −159.80792 |  | 0.0379 |
| VASP | r2scan+rvv10 | 600 | Bi2Cl6 | 25.738 | 8 | −159.85772 | 0.055 | 0.0154 |
| VASP | r2scan+rvv10 | 600 | Bi2Cl6 | 25.738 | 28 | −159.86136 | 0.116 | 0.0211 |
| VASP | r2scan+rvv10 (spin) | 500 | Mg4O8 | 9.434 | 8 | −85.56784 |  | 0.1088 |
| VASP | r2scan+rvv10 | 600 | Mg4O8 | 9.289 | 6 | −85.58660 | 0.085 | 0.0065 |
| VASP | r2scan+rvv10 | 600 | Mg4O8 | 9.289 | 22 | −85.58614 | 0.089 | 0.0067 |
| VASP | r2scan+rvv10 (spin) | 500 | Mg1O1 | 9.263 | 16 | −15.89598 |  | 0.0000 |
| VASP | r2scan+rvv10 | 600 | Mg1O1 | 9.173 | 16 | −15.89379 | 0.041 | 0.0000 |
| VASP | r2scan+rvv10 | 600 | Mg1O1 | 9.173 | 47 | −15.89402 | 0.042 | 0.0000 |
| VASP | r2scan+rvv10 (spin) | 500 | Mg12O12 | 9.341 | 7 | −189.66485 |  | 0.0317 |
| VASP | r2scan+rvv10 | 600 | Mg12O12 | 9.227 | 6 | −189.64492 | 0.024 | 0.0032 |
| VASP | r2scan+rvv10 | 600 | Mg12O12 | 9.227 | 14 | −189.64770 | 0.016 | 0.0028 |
| VASP | r2scan+rvv10 (spin) | 500 | Mg8O8 | 9.372 | 8 | −126.07959 |  | 0.0653 |
| VASP | r2scan+rvv10 | 600 | Mg8O8 | 9.251 | 8 | −126.07333 | 0.035 | 0.0068 |
| VASP | r2scan+rvv10 | 600 | Mg8O8 | 9.251 | 21 | −126.07379 | 0.041 | 0.0067 |
| VASP | r2scan+rvv10 (spin) | 500 | Al4O6 | 8.514 | 13 | −95.09788 |  | 0.0294 |
| VASP | r2scan+rvv10 | 600 | Al4O6 | 8.441 | 10 | −95.10422 | 0.030 | 0.0027 |
| VASP | r2scan+rvv10 | 600 | Al4O6 | 8.441 | 32 | −95.10554 | 0.064 | 0.0028 |
| VASP | r2scan+rvv10 (spin) | 500 | Mg1Cl2 | 23.414 | 10 | −22.14087 |  | 0.0087 |
| VASP | r2scan+rvv10 | 600 | Mg1Cl2 | 22.031 | 8 | −22.15665 | −0.005 | 0.0004 |
| VASP | r2scan+rvv10 | 600 | Mg1Cl2 | 22.031 | 40 | −22.15685 | 0.071 | 0.0010 |
| VASP | r2scan+rvv10 (spin) | 500 | Bi2Cl6 | 25.222 | 12 | −159.81692 |  | 0.1250 |
| VASP | r2scan+rvv10 | 600 | Bi2Cl6 | 25.045 | 8 | −159.82542 | 0.109 | 0.0078 |
| VASP | r2scan+rvv10 | 600 | Bi2Cl6 | 25.045 | 28 | −159.83935 | 0.067 | 0.0140 |
| VASP | r2scan+rvv10 (spin) | 500 | Al2Cl2O2 | 15.217 | 18 | −52.49212 |  | 0.1169 |
| VASP | r2scan+rvv10 | 600 | Al2Cl2O2 | 14.697 | 15 | −52.50459 | 0.002 | 0.0035 |
| VASP | r2scan+rvv10 | 600 | Al2Cl2O2 | 14.697 | 54 | −52.50864 | 0.046 | 0.0012 |
